# Optical properties: Dy3V3Pb2F32, polymorph F3

The nominal charges in Dy3V3Pb2F32 are Dy +3, V +5, Pb +4 and F -1.

Optical properties of Dy3V3Pb2F32 in polymorph F3
Structure: F3-1 (P1), 40 atoms, standing for 100% of the weight at 300 K
That share includes any other orderings that were assigned to it
4f electrons kept in the core: Dy
Method: independent electrons in r²SCAN+rVV10, shifted by 1.45 eV to HSE06's gap
Left out: excitons, local fields (not in the ±; a field response has them), transitions that need a phonon, spin–orbit coupling in the spectrum, bands over 30 eV up


VASP, static dielectric tensor before the shift
     E(ev)        X           Y           Z          XY          YZ          ZX
    0.000000    2.994708    3.059662    2.970925    0.005395    0.022062   -0.027922

VASP, HSE06's levels at the band edges (eV)
 k-point     5 :       0.2000    0.5000    0.0000
  band No.  band energies     occupation
    160      -3.1653      2.00000
    161      -3.0987      2.00000
    162       1.4547      0.00000
    163       1.5060      0.00000
 k-point     6 :       0.0000    0.5000    0.5000
  band No.  band energies     occupation
    160      -3.1525      2.00000
    161      -3.1066      2.00000
    162       1.4366      0.00000
    163       1.4880      0.00000

Direct transitions in r²SCAN+rVV10, with oscillator strengths f along x, y, z
lowest: 3.087 eV at (0, 0.333, 0.5), (F p 98%) → (V d 80% and F p 19%), f = 0.0012, 0.0001, 0.0011
no single one among the 20 lowest at each point (from at most the 11 highest filled bands to at most the 7 lowest empty ones) has f ≥ 0.05

First and highest prominent peaks of the mean ε₂ below 15 eV
6.10 eV: 4.42, F p → V d 63% and F p → F p 23%
8.90 eV: 2.71, F p → V d 34% and F p → F p 28%
10.22 eV: 2.48, F p → V d 61% and F p → F p 21%

Colour of daylight after 10 µm (CIELAB)
after the shift: L* 100, a* 0, b* 0
with no shift: L* 100, a* 0, b* 0

Values (± is the change between k-meshes, and at least the last digit)
Gap in r²SCAN+rVV10 (eV): 3.08
Gap in HSE06 (eV): 4.54 ± 0.01
Least direct gap after the shift (eV): 4.54 ± 0.01
Mean electronic permittivity after the shift: 2.69 ± 0.01
Most that the missing bands could add to it, by the sum rule: 0.52
Mean permittivity with no shift: 3.01
Mean index at 589 nm: 1.675 ± 0.002
Birefringence at 589 nm without local fields: 0.030 ± 0.001
Abbe number: 26 ± 1
Energy at which absorption first reaches 1 per µm (eV): 4.58 ± 0.01
Absorption 0.5 eV above the least direct gap (1/µm): 10.4 ± 1.2
Exciton's radius in the hydrogen model (Å): 0.1 (under the model's least radius, 8; binding: no value)



Wall time and hardware
Rough PBE steps, only to start the orbitals (for the spectrum), in VASP at 600 eV, 40 atoms of F3-1 (P1), 14 k-points, 200 bands: 181 s on 60 CPU cores (AMD EPYC)
r²SCAN+rVV10, self-consistent (for the spectrum), in VASP at 600 eV, 40 atoms of F3-1 (P1), 14 k-points, 200 bands: 259 s on 60 CPU cores (AMD EPYC)
r²SCAN+rVV10, dielectric function at the held density (for the spectrum), in VASP at 600 eV, 40 atoms of F3-1 (P1), 6 k-points, 320 bands: 143 s on 60 CPU cores (AMD EPYC)
r²SCAN+rVV10, dielectric function at the held density (for the spectrum), in VASP at 600 eV, 40 atoms of F3-1 (P1), 16 k-points, 330 bands: 359 s on 60 CPU cores (AMD EPYC)
r²SCAN+rVV10, dipoles at single k-points at the held density (for the spectrum), in VASP at 600 eV, 40 atoms of F3-1 (P1), 4 k-points, 240 bands: 175 s on 60 CPU cores (AMD EPYC)
Rough PBE steps, only to start the orbitals (for HSE06's gap), in VASP at 500 eV, 40 atoms of F3-1 (P1), 4 k-points, 198 bands: 44 s on 60 CPU cores (AMD EPYC)
r²SCAN, self-consistent (for HSE06's gap), in VASP at 500 eV, 40 atoms of F3-1 (P1), 4 k-points, 198 bands: 49 s on 60 CPU cores (AMD EPYC)
r²SCAN, continued with the band edges' points (for HSE06's gap), in VASP at 500 eV, 40 atoms of F3-1 (P1), 6 k-points, 200 bands: 82 s on 60 CPU cores (AMD EPYC)
HSE06, self-consistent from converged r²SCAN orbitals (for HSE06's gap), in VASP at 500 eV, 40 atoms of F3-1 (P1), 6 k-points, 180 bands: 1003 s on 60 CPU cores (AMD EPYC)
Rough PBE steps, only to start the orbitals (for the error bar of HSE06's gap), in VASP at 500 eV, 40 atoms of F3-1 (P1), 4 k-points, 210 bands: 16 s on 60 CPU cores (AMD EPYC)
r²SCAN, self-consistent (for the error bar of HSE06's gap), in VASP at 500 eV, 40 atoms of F3-1 (P1), 4 k-points, 210 bands: 21 s on 60 CPU cores (AMD EPYC)
r²SCAN, continued with the band edges' points (for the error bar of HSE06's gap), in VASP at 500 eV, 40 atoms of F3-1 (P1), 6 k-points, 200 bands: 28 s on 60 CPU cores (AMD EPYC)
HSE06, self-consistent from converged r²SCAN orbitals (for the error bar of HSE06's gap), in VASP at 500 eV, 40 atoms of F3-1 (P1), 6 k-points, 180 bands: 214 s on 60 CPU cores (AMD EPYC)

Further known sources of error: the limited number of empty bands.
